# Isotope shifts of the vibrations: Yb4Pb3Se3N12, polymorph S25

The nominal charges in Yb4Pb3Se3N12 are Yb +3, Pb +4, Se +4 and N -3.

Settings, polymorph S25 of Yb4Pb3Se3N12
Our DFT code, 500 eV, 0 K, no spin–orbit coupling; structure and forces: r²SCAN+rVV10 with a Hubbard U of 4.37 eV on Yb
U of 4.37 eV on Yb: the same as in the magnetic calculations, where it is matched to HSE06
collinear spins, 0.0 μB in the cell: opposed moments (2 Yb up, 2 Yb down), reached from a start in another order; the lowest order of the magnetic calculations needs a larger cell
not calculated: anharmonicity, mixtures of isotopes

Largest harmonic isotope shift of an unmixed mode for each substitution, polymorph S25 of Yb4Pb3Se3N12
isotope  cm⁻¹    symmetry  element's share  shift (cm⁻¹)
¹⁵N      2412.0  A         100%             -81.21
⁸²Se     183.4   A         74%              -2.43
modes within their noise of zero: 10i cm⁻¹ (A), 10 cm⁻¹ (A), 11 cm⁻¹ (A), 14 cm⁻¹ (A), 28 cm⁻¹ (A)
